# HSE06 under pressure for F1-1: RbMg2Tl4HgI10

Its self-consistent runs, the preliminary ones and those for corrections included. Energies and band edges depend on the cutoff and k-points, and different programs and functionals share no zero. A gap that is reported also takes in k-points off these meshes
| Program | Functional | Cutoff (eV) | Cell | Å³/atom | k-points | Energy (eV) | Band edges on its mesh (eV) | Pressure (GPa) | Largest force (eV/Å) |
| --- | --- | --- | --- | --- | --- | --- | --- | --- | --- |
| Our DFT code | r2scan+rvv10 | 500 | Rb2Tl8Mg4Hg2I20 | 39.018 | 15 | −284101.51622 | 4.5082 6.9648 | −0.175 | 0.0013 |
| Our DFT code | r2scan+rvv10 | 500 | Rb2Tl8Mg4Hg2I20 | 39.411 | 15 | −284101.49308 | 4.3836 6.8606 | −0.334 | 0.0005 |
| Our DFT code | r2scan+rvv10 | 500 | Rb2Tl8Mg4Hg2I20 | 39.411 | 15 | −284101.49279 | 4.3794 6.8620 | −0.325 | 0.0009 |
| Our DFT code | r2scan+rvv10 | 500 | Rb2Tl8Mg4Hg2I20 | 39.411 | 15 | −284101.48105 | 4.4023 6.8633 | −0.305 | 0.0015 |
| Our DFT code | r2scan+rvv10 | 500 | Rb2Tl8Mg4Hg2I20 | 39.018 | 15 | −284101.51304 | 4.5226 6.9750 | −0.190 | 0.0010 |
| Our DFT code | r2scan+rvv10 | 500 | Rb2Tl8Mg4Hg2I20 | 38.246 | 15 | −284101.52550 | 4.7532 7.1773 | 0.136 | 0.0006 |
| Our DFT code | r2scan+rvv10 | 500 | Rb2Tl8Mg4Hg2I20 | 39.807 | 15 | −284101.45492 | 4.2687 6.7577 | −0.450 | 0.0021 |
| Our DFT code | hse06 | 500 | Rb2Tl8Mg4Hg2I20 | 39.018 | 3 | −283834.24251 | 4.2461 7.2444 |  |  |
| Our DFT code | r2scan+rvv10 | 500 | Rb2Tl8Mg4Hg2I20 | 38.246 | 6 | −284101.52057 | 4.7549 7.1609 |  |  |
| Our DFT code | r2scan+rvv10 | 500 | Rb2Tl8Mg4Hg2I20 | 39.018 | 6 | −284101.51193 | 4.5090 6.9499 |  |  |
| Our DFT code | r2scan+rvv10 | 500 | Rb2Tl8Mg4Hg2I20 | 39.807 | 6 | −284101.45118 | 4.2686 6.7441 |  |  |
| Our DFT code | hse06 | 500 | Rb2Tl8Mg4Hg2I20 | 38.246 | 3 | −283834.07499 | 4.4886 7.4264 |  |  |
| Our DFT code | hse06 | 500 | Rb2Tl8Mg4Hg2I20 | 39.018 | 3 | −283834.24792 | 4.2402 7.2212 |  |  |
| Our DFT code | hse06 | 500 | Rb2Tl8Mg4Hg2I20 | 39.807 | 3 | −283834.37351 | 3.9975 7.0210 |  |  |
